# Thermal expansion and heat capacity: SrCuHg3Au2I12, polymorph S455

The nominal charges in SrCuHg3Au2I12 are Sr +2, Cu +2, Hg +2, Au +1 and I -1.

The phonons here are calculated in the learned interatomic potential that was used for the structure search.

## Polymorph S455

The structure (P1, 19 atoms) was taken from DFT and relaxed again in the learned potential, since phonons need a structure at rest in the forces that are used. Its volume went from 37.902 to 36.342 Å³ per atom, a change of −4.1%, and the furthest that an atom moved within the cell was 0.189 Å. The conventional cell is then a = 4.315, b = 8.217 and c = 20.043 Å, with α = 99.7°, β = 93.6° and γ = 98.3°.

The force constants come from moving each of the 19 atoms of the primitive cell by ±0.02 Å along three axes, in a supercell of 190 atoms whose shortest repeat is 19.4 Å. On a mesh of 20×10×4 wave vectors, which avoids Γ, the frequencies reach 6.17 THz and average 2.34 THz. The lowest is 0.06 THz, so none is imaginary.

The harmonic modes give the following.

| T (K) | Heat capacity at a fixed cell (J/(K mol of atoms)) | Vibrational entropy (J/(K mol of atoms)) |
| --- | --- | --- |
| 50 | 16.79 | 16.28 |
| 100 | 21.83 | 29.83 |
| 150 | 23.40 | 39.03 |
| 200 | 24.04 | 45.86 |
| 250 | 24.35 | 51.26 |
| 300 | 24.53 | 55.72 |
| 350 | 24.63 | 59.51 |
| 400 | 24.71 | 62.81 |
| 450 | 24.75 | 65.72 |
| 500 | 24.79 | 68.33 |
| 600 | 24.83 | 72.85 |
| 700 | 24.86 | 76.68 |
| 800 | 24.88 | 80.00 |
| 900 | 24.89 | 82.94 |
| 1000 | 24.90 | 85.56 |

As a test, six supercells were drawn from the harmonic phonons' own distribution of displacements, with zero-point motion. This is the rms force that the harmonic constants miss in them, as a share of the whole, at the first of 100, 300 and 600 K where it passes 40%. A large share need not shift an element's mean frequency much.

| T (K) | All atoms of S455 | Cu | Sr | I | Au | Hg |
| --- | --- | --- | --- | --- | --- | --- |
| 300 | 50% | 44% | 38% | 48% | 56% | 53% |

Polymorph S455's thermal expansion couldn't be calculated. To first order, warming to 300 K would strain it by 0.9% in the mean and 3.1% along one direction, and that theory is used only up to 1.7% and 3%. On the 20×10×4 mesh that gives the expansion, which can miss softer modes between its points, its lowest interpolated branch reaches 0.06 THz, and so soft a branch can make the strains from warming far too large. In S455 50% of the rms force at 300 K isn't harmonic, so its values at that temperature and above are rough. No separate long-range electric term is added to the phonons, so the splitting of longitudinal from transverse optical modes is missing at Γ and rough near it. Values above room temperature assume that the phase survives. The electrons' heat capacity is left out.
